# A comparison of methods: Cs15Na3Nb2V2AsPO24

The nominal charges in Cs15Na3Nb2V2AsPO24 are Cs +1, Na +1, Nb +5, V +5, As +5, P +5 and O -2.

VASP's OUTCAR for polymorph F2, relaxed in r2SCAN+D3(BJ)
  FREE ENERGIE OF THE ION-ELECTRON SYSTEM (eV)
  ---------------------------------------------------
  free  energy   TOTEN  =      -777.89423929 eV
  energy  without entropy=     -777.89423929  energy(sigma->0) =     -777.89423929
 Edisp (eV)   -4.09365
  in kB       0.25049     0.21843     0.22733     0.01894    -0.00766    -0.00045
  external pressure =        0.23 kB  Pullay stress =        0.00 kB
 VOLUME and BASIS-vectors are now :
 -----------------------------------------------------------------------------
  energy-cutoff  :      600.00
  volume of cell :     1011.31
      direct lattice vectors                 reciprocal lattice vectors
     8.438188959  0.000110618  0.000577330     0.118511152 -0.003257825 -0.033139323
     0.239582156  8.714892162  0.000047253    -0.000001479  0.114746156 -0.000370722
     3.846820620  0.044480945 13.752430478    -0.000004975 -0.000000258  0.072715812
  length of vectors
     8.438188979  8.718184732 14.280383451     0.123100452  0.114746754  0.072715812

VASP's OUTCAR for polymorph F2, relaxed in r2SCAN+D4
  FREE ENERGIE OF THE ION-ELECTRON SYSTEM (eV)
  ---------------------------------------------------
  free  energy   TOTEN  =      -776.09990170 eV
  energy  without entropy=     -776.09990170  energy(sigma->0) =     -776.09990170
  Edisp (eV):   -2.24106
  in kB      -1.52386    -1.53068    -1.53251    -0.02937    -0.00060     0.02366
  external pressure =       -1.53 kB  Pullay stress =        0.00 kB
 VOLUME and BASIS-vectors are now :
 -----------------------------------------------------------------------------
  energy-cutoff  :      600.00
  volume of cell :     1026.59
      direct lattice vectors                 reciprocal lattice vectors
     8.480771896 -0.000783014  0.001384823     0.117918889 -0.003213706 -0.033010874
     0.239867583  8.765376603  0.003501095     0.000010601  0.114085105 -0.000413882
     3.867539608  0.049742752 13.810483051    -0.000011827 -0.000028599  0.072412178
  length of vectors
     8.480772045  8.768658718 14.341888964     0.122494531  0.114085856  0.072412185

VASP's OUTCAR for polymorph F3, relaxed in r2SCAN+D3(BJ)
  FREE ENERGIE OF THE ION-ELECTRON SYSTEM (eV)
  ---------------------------------------------------
  free  energy   TOTEN  =      -777.60215335 eV
  energy  without entropy=     -777.60215335  energy(sigma->0) =     -777.60215335
 Edisp (eV)   -4.01488
  in kB      -1.54540    -1.54193    -1.61139    -0.02128     0.01974    -0.01361
  external pressure =       -1.57 kB  Pullay stress =        0.00 kB
 VOLUME and BASIS-vectors are now :
 -----------------------------------------------------------------------------
  energy-cutoff  :      600.00
  volume of cell :     1029.93
      direct lattice vectors                 reciprocal lattice vectors
     8.904273455 -0.000153506 -0.003240171     0.112311676  0.050906689  0.014214954
    -4.399563231  9.707223797 -0.002835402     0.000012194  0.103029954  0.028628691
    -0.007388941 -3.311405173 11.917206003     0.000030539  0.000038354  0.083922963
  length of vectors
     8.904274046 10.657690111 12.368720942     0.124126824  0.106933501  0.083922977

VASP's OUTCAR for polymorph F3, relaxed in r2SCAN+D4
  FREE ENERGIE OF THE ION-ELECTRON SYSTEM (eV)
  ---------------------------------------------------
  free  energy   TOTEN  =      -775.83421627 eV
  energy  without entropy=     -775.83421627  energy(sigma->0) =     -775.83421627
  Edisp (eV):   -2.22034
  in kB      -1.18090    -1.18949    -1.26312    -0.02054    -0.01008    -0.02979
  external pressure =       -1.21 kB  Pullay stress =        0.00 kB
 VOLUME and BASIS-vectors are now :
 -----------------------------------------------------------------------------
  energy-cutoff  :      600.00
  volume of cell :     1038.20
      direct lattice vectors                 reciprocal lattice vectors
     8.931484740 -0.000004548 -0.004257711     0.111970275  0.050771345  0.014225938
    -4.412845179  9.734228055 -0.007898794     0.000013698  0.102759721  0.028625613
    -0.008816929 -3.327461601 11.944867266     0.000039921  0.000086049  0.083741967
  length of vectors
     8.931485754 10.687771553 12.399674691     0.123763683  0.106672331  0.083742021

VASP's OUTCAR for polymorph S155, relaxed in r2SCAN+D3(BJ)
  FREE ENERGIE OF THE ION-ELECTRON SYSTEM (eV)
  ---------------------------------------------------
  free  energy   TOTEN  =      -777.59006169 eV
  energy  without entropy=     -777.59006169  energy(sigma->0) =     -777.59006169
 Edisp (eV)   -4.06467
  in kB      -2.08857    -2.13171    -2.16121     0.00682    -0.02245    -0.03283
  external pressure =       -2.13 kB  Pullay stress =        0.00 kB
 VOLUME and BASIS-vectors are now :
 -----------------------------------------------------------------------------
  energy-cutoff  :      600.00
  volume of cell :     1017.02
      direct lattice vectors                 reciprocal lattice vectors
     8.501074113  0.001784661 -0.001361754     0.117632112 -0.000821090 -0.001590023
     0.060170229  8.621503333 -0.000676125    -0.000030081  0.115986456 -0.035781673
     0.217439703  4.280756388 13.875908372     0.000011543  0.000005571  0.072065454
  length of vectors
     8.501074409  8.621713324 14.522843676     0.117645723  0.121380340  0.072065456

VASP's OUTCAR for polymorph S155, relaxed in r2SCAN+D4
  FREE ENERGIE OF THE ION-ELECTRON SYSTEM (eV)
  ---------------------------------------------------
  free  energy   TOTEN  =      -775.78890653 eV
  energy  without entropy=     -775.78890653  energy(sigma->0) =     -775.78890653
  Edisp (eV):   -2.23595
  in kB      -2.34265    -2.39130    -2.44886     0.01005    -0.02421    -0.01021
  external pressure =       -2.39 kB  Pullay stress =        0.00 kB
 VOLUME and BASIS-vectors are now :
 -----------------------------------------------------------------------------
  energy-cutoff  :      600.00
  volume of cell :     1026.91
      direct lattice vectors                 reciprocal lattice vectors
     8.528563197  0.003144751 -0.001233979     0.117253123 -0.000836393 -0.001587372
     0.061737928  8.653660058  0.000692863    -0.000047777  0.115561240 -0.035702372
     0.219040761  4.298962077 13.914563525     0.000010401 -0.000005828  0.071868785
  length of vectors
     8.528563866  8.653880312 14.565168447     0.117266850  0.120950659  0.071868786

VASP's OUTCAR for polymorph S236, relaxed in r2SCAN+D3(BJ)
  FREE ENERGIE OF THE ION-ELECTRON SYSTEM (eV)
  ---------------------------------------------------
  free  energy   TOTEN  =      -777.52287878 eV
  energy  without entropy=     -777.52287878  energy(sigma->0) =     -777.52287878
 Edisp (eV)   -4.05072
  in kB      -1.59292    -1.58105    -1.67408     0.03357     0.00330     0.01982
  external pressure =       -1.62 kB  Pullay stress =        0.00 kB
 VOLUME and BASIS-vectors are now :
 -----------------------------------------------------------------------------
  energy-cutoff  :      600.00
  volume of cell :     1020.57
      direct lattice vectors                 reciprocal lattice vectors
     8.509773443 -0.000840173  0.001157423     0.117511889  0.001830967  0.001718184
    -0.134036855  8.601162551  0.001442641     0.000006711  0.116257579  0.035051258
    -0.138363378 -4.203665076 13.942690636    -0.000009756 -0.000012181  0.071718399
  length of vectors
     8.509773563  8.602206995 14.563260853     0.117538711  0.121426584  0.071718400

VASP's OUTCAR for polymorph S236, relaxed in r2SCAN+D4
  FREE ENERGIE OF THE ION-ELECTRON SYSTEM (eV)
  ---------------------------------------------------
  free  energy   TOTEN  =      -775.73515740 eV
  energy  without entropy=     -775.73515740  energy(sigma->0) =     -775.73515740
  Edisp (eV):   -2.23193
  in kB      -1.59779    -1.57035    -1.61055    -0.00245    -0.04666     0.02338
  external pressure =       -1.59 kB  Pullay stress =        0.00 kB
 VOLUME and BASIS-vectors are now :
 -----------------------------------------------------------------------------
  energy-cutoff  :      600.00
  volume of cell :     1030.07
      direct lattice vectors                 reciprocal lattice vectors
     8.534309969 -0.001392729  0.001143686     0.117174159  0.001832787  0.001712163
    -0.134979106  8.626566526  0.003155092     0.000014237  0.115908430  0.034908134
    -0.138518510 -4.213298583 13.989828183    -0.000009582 -0.000026290  0.071472493
  length of vectors
     8.534310159  8.627623042 14.611172605     0.117200999  0.121050990  0.071472499

VASP's OUTCAR for polymorph S236, relaxed in r2SCAN+rVV10
  FREE ENERGIE OF THE ION-ELECTRON SYSTEM (eV)
  ---------------------------------------------------
  free  energy   TOTEN  =      -760.67161103 eV
  energy  without entropy=     -760.67161103  energy(sigma->0) =     -760.67161103
  in kB      -1.68148    -1.68297    -1.72454     0.02566     0.03341     0.01810
  external pressure =       -1.70 kB  Pullay stress =        0.00 kB
 VOLUME and BASIS-vectors are now :
 -----------------------------------------------------------------------------
  energy-cutoff  :      600.00
  volume of cell :     1012.84
      direct lattice vectors                 reciprocal lattice vectors
     8.490681607  0.001083291  0.005403462     0.117774786  0.001840078  0.001813558
    -0.133982254  8.577784457 -0.002237182    -0.000037235  0.116588802  0.035134683
    -0.148674071 -4.191159202 13.907531033    -0.000045765  0.000018040  0.071908436
  length of vectors
     8.490683396  8.578831065 14.526091658     0.117803120  0.121767796  0.071908453

VASP's OUTCAR for polymorph S267, relaxed in r2SCAN+D3(BJ)
  FREE ENERGIE OF THE ION-ELECTRON SYSTEM (eV)
  ---------------------------------------------------
  free  energy   TOTEN  =      -777.49101888 eV
  energy  without entropy=     -777.49101888  energy(sigma->0) =     -777.49101888
 Edisp (eV)   -4.04617
  in kB      -2.23104    -2.24089    -2.24171    -0.01316     0.00464     0.03167
  external pressure =       -2.24 kB  Pullay stress =        0.00 kB
 VOLUME and BASIS-vectors are now :
 -----------------------------------------------------------------------------
  energy-cutoff  :      600.00
  volume of cell :     1021.62
      direct lattice vectors                 reciprocal lattice vectors
     8.565361837 -0.000044938 -0.001737157     0.116742045 -0.001848285 -0.035723389
     0.135994981  8.571306498  0.000954989     0.000000697  0.116668271  0.000417777
     4.257094250 -0.049851867 13.914526232     0.000014575 -0.000008238  0.071862852
  length of vectors
     8.565362014  8.572385353 14.551267193     0.122099475  0.116669019  0.071862854

VASP's OUTCAR for polymorph S267, relaxed in r2SCAN+D4
  FREE ENERGIE OF THE ION-ELECTRON SYSTEM (eV)
  ---------------------------------------------------
  free  energy   TOTEN  =      -775.70464786 eV
  energy  without entropy=     -775.70464786  energy(sigma->0) =     -775.70464786
  Edisp (eV):   -2.23363
  in kB      -1.25291    -1.20174    -1.25435     0.02247     0.00238     0.03366
  external pressure =       -1.24 kB  Pullay stress =        0.00 kB
 VOLUME and BASIS-vectors are now :
 -----------------------------------------------------------------------------
  energy-cutoff  :      600.00
  volume of cell :     1028.96
      direct lattice vectors                 reciprocal lattice vectors
     8.585976614 -0.000739733 -0.004646257     0.116449554 -0.001833607 -0.035618862
     0.135626831  8.596469860  0.000874084     0.000010248  0.116326616  0.000417530
     4.262621904 -0.050404805 13.938481428     0.000038817 -0.000007906  0.071731928
  length of vectors
     8.585977903  8.597539733 14.575793312     0.121789015  0.116327365  0.071731939

VASP's OUTCAR for polymorph S267, relaxed in r2SCAN+rVV10
  FREE ENERGIE OF THE ION-ELECTRON SYSTEM (eV)
  ---------------------------------------------------
  free  energy   TOTEN  =      -760.64259396 eV
  energy  without entropy=     -760.64259396  energy(sigma->0) =     -760.64259396
  in kB      -1.59931    -1.63607    -1.64990    -0.01960     0.00339    -0.08245
  external pressure =       -1.63 kB  Pullay stress =        0.00 kB
 VOLUME and BASIS-vectors are now :
 -----------------------------------------------------------------------------
  energy-cutoff  :      600.00
  volume of cell :     1012.06
      direct lattice vectors                 reciprocal lattice vectors
     8.535603705  0.001396977 -0.000742982     0.117153507 -0.001829321 -0.035860171
     0.134168833  8.545092588  0.002415860    -0.000019113  0.117026402  0.000465637
     4.246334667 -0.054515192 13.875358492     0.000006277 -0.000020474  0.072068209
  length of vectors
     8.535603852  8.546146176 14.510682386     0.122532618  0.117027330  0.072068212

VASP's OUTCAR for polymorph S296, relaxed in r2SCAN+D3(BJ)
  FREE ENERGIE OF THE ION-ELECTRON SYSTEM (eV)
  ---------------------------------------------------
  free  energy   TOTEN  =      -777.47144613 eV
  energy  without entropy=     -777.47144613  energy(sigma->0) =     -777.47144613
 Edisp (eV)   -4.07284
  in kB      -1.75915    -1.68502    -1.87943    -0.01781    -0.08658     0.00084
  external pressure =       -1.77 kB  Pullay stress =        0.00 kB
 VOLUME and BASIS-vectors are now :
 -----------------------------------------------------------------------------
  energy-cutoff  :      600.00
  volume of cell :     1015.07
      direct lattice vectors                 reciprocal lattice vectors
     8.613494320  0.002174450  0.001640015     0.116107457 -0.051909282  0.013383189
     4.270875171  9.550180687 -0.010269252    -0.000021267  0.104690420 -0.027110160
     0.006270419  3.194854000 12.337458473    -0.000015452  0.000094041  0.081029626
  length of vectors
     8.613494751 10.461664845 12.744411049     0.127885202  0.108143633  0.081029682

VASP's OUTCAR for polymorph S296, relaxed in r2SCAN+D4
  FREE ENERGIE OF THE ION-ELECTRON SYSTEM (eV)
  ---------------------------------------------------
  free  energy   TOTEN  =      -775.66883422 eV
  energy  without entropy=     -775.66883422  energy(sigma->0) =     -775.66883422
  Edisp (eV):   -2.24441
  in kB      -1.13113    -1.10080    -1.30816    -0.03505    -0.05257     0.01561
  external pressure =       -1.18 kB  Pullay stress =        0.00 kB
 VOLUME and BASIS-vectors are now :
 -----------------------------------------------------------------------------
  energy-cutoff  :      600.00
  volume of cell :     1023.28
      direct lattice vectors                 reciprocal lattice vectors
     8.640788385  0.002618579  0.005997933     0.115736615 -0.051806890  0.013348737
     4.284892919  9.573089975  0.002473445    -0.000012809  0.104472230 -0.027157892
     0.012682149  3.216150439 12.372029471    -0.000056106  0.000004230  0.080826441
  length of vectors
     8.640790863 10.488296578 12.783227202     0.127503359  0.107944421  0.080826460

VASP's OUTCAR for polymorph S296, relaxed in r2SCAN+rVV10
  FREE ENERGIE OF THE ION-ELECTRON SYSTEM (eV)
  ---------------------------------------------------
  free  energy   TOTEN  =      -760.63059520 eV
  energy  without entropy=     -760.63059520  energy(sigma->0) =     -760.63059520
  in kB      -1.73390    -1.66939    -1.76276     0.06004    -0.32478    -0.09335
  external pressure =       -1.72 kB  Pullay stress =        0.00 kB
 VOLUME and BASIS-vectors are now :
 -----------------------------------------------------------------------------
  energy-cutoff  :      600.00
  volume of cell :     1006.55
      direct lattice vectors                 reciprocal lattice vectors
     8.594748411 -0.003552367 -0.009493030     0.116343545 -0.052056115  0.013527774
     4.263082418  9.519696558 -0.031320632     0.000012874  0.104948738 -0.027616817
     0.018018610  3.234253578 12.290737896     0.000089893  0.000227235  0.081302152
  length of vectors
     8.594754388 10.430698694 12.709168301     0.128174335  0.108521548  0.081302519

VASP's OUTCAR for polymorph S205, relaxed in r2SCAN+D3(BJ)
  FREE ENERGIE OF THE ION-ELECTRON SYSTEM (eV)
  ---------------------------------------------------
  free  energy   TOTEN  =      -777.54095935 eV
  energy  without entropy=     -777.54095935  energy(sigma->0) =     -777.54095935
 Edisp (eV)   -4.05238
  in kB      -0.67471    -0.67344    -0.63137     0.01102     0.02717    -0.01085
  external pressure =       -0.66 kB  Pullay stress =        0.00 kB
 VOLUME and BASIS-vectors are now :
 -----------------------------------------------------------------------------
  energy-cutoff  :      600.00
  volume of cell :     1021.60
      direct lattice vectors                 reciprocal lattice vectors
     8.965246327 -0.002437482  0.001452848     0.111552453  0.049164774  0.016947171
    -4.109221564  9.323334862  0.000831581     0.000024396  0.107265887  0.029419666
    -0.379467026 -3.352316556 12.223064398    -0.000013261 -0.000013141  0.081808529
  length of vectors
     8.965246776 10.188732772 12.680115330     0.123078557  0.111227190  0.081808531

VASP's OUTCAR for polymorph S205, relaxed in r2SCAN+D4
  FREE ENERGIE OF THE ION-ELECTRON SYSTEM (eV)
  ---------------------------------------------------
  free  energy   TOTEN  =      -775.76137874 eV
  energy  without entropy=     -775.76137874  energy(sigma->0) =     -775.76137874
  Edisp (eV):   -2.23571
  in kB      -0.99891    -1.00636    -1.10801    -0.03538     0.00036    -0.05017
  external pressure =       -1.04 kB  Pullay stress =        0.00 kB
 VOLUME and BASIS-vectors are now :
 -----------------------------------------------------------------------------
  energy-cutoff  :      600.00
  volume of cell :     1032.16
      direct lattice vectors                 reciprocal lattice vectors
     9.002231806 -0.005019027  0.003203551     0.111104912  0.049052127  0.016861854
    -4.128852262  9.351448029  0.001621984     0.000049200  0.106951951  0.029305308
    -0.377687511 -3.359810300 12.262517560    -0.000029032 -0.000026961  0.081541041
  length of vectors
     9.002233775 10.222377604 12.720075079     0.122616210  0.110894198  0.081541051

VASP's OUTCAR for polymorph S205, relaxed in r2SCAN+rVV10
  FREE ENERGIE OF THE ION-ELECTRON SYSTEM (eV)
  ---------------------------------------------------
  free  energy   TOTEN  =      -760.67693763 eV
  energy  without entropy=     -760.67693763  energy(sigma->0) =     -760.67693763
  in kB      -0.76048    -0.83253    -0.70246     0.00023    -0.00165    -0.02063
  external pressure =       -0.77 kB  Pullay stress =        0.00 kB
 VOLUME and BASIS-vectors are now :
 -----------------------------------------------------------------------------
  energy-cutoff  :      600.00
  volume of cell :     1013.25
      direct lattice vectors                 reciprocal lattice vectors
     8.932712712 -0.001637301 -0.002434203     0.111961730  0.049203963  0.017011471
    -4.090073991  9.304844028  0.005675975     0.000027755  0.107465068  0.029567059
    -0.378269453 -3.353767792 12.190031421     0.000022344 -0.000040213  0.082023873
  length of vectors
     8.932713193 10.164096608 12.648624915     0.123474083  0.111458300  0.082023886

VASP's OUTCAR for polymorph S256, relaxed in r2SCAN+D3(BJ)
  FREE ENERGIE OF THE ION-ELECTRON SYSTEM (eV)
  ---------------------------------------------------
  free  energy   TOTEN  =      -777.45093761 eV
  energy  without entropy=     -777.45093761  energy(sigma->0) =     -777.45093761
 Edisp (eV)   -4.00610
  in kB      -1.53349    -1.51212    -1.55294    -0.01279     0.00017    -0.02280
  external pressure =       -1.53 kB  Pullay stress =        0.00 kB
 VOLUME and BASIS-vectors are now :
 -----------------------------------------------------------------------------
  energy-cutoff  :      600.00
  volume of cell :     1032.39
      direct lattice vectors                 reciprocal lattice vectors
     8.648098883  0.000004728  0.001568680     0.115638632 -0.002102024 -0.034622366
     0.160885031  8.862860041 -0.000734197     0.000000355  0.112830198 -0.002298860
     4.037964424  0.274434611 13.470131308    -0.000013467  0.000006395  0.074242233
  length of vectors
     8.648099025  8.864320202 14.065024298     0.120728703  0.112853615  0.074242234

VASP's OUTCAR for polymorph S256, relaxed in r2SCAN+D4
  FREE ENERGIE OF THE ION-ELECTRON SYSTEM (eV)
  ---------------------------------------------------
  free  energy   TOTEN  =      -775.69143325 eV
  energy  without entropy=     -775.69143325  energy(sigma->0) =     -775.69143325
  Edisp (eV):   -2.21365
  in kB      -1.50348    -1.54804    -1.67197    -0.07672    -0.01811    -0.02927
  external pressure =       -1.57 kB  Pullay stress =        0.00 kB
 VOLUME and BASIS-vectors are now :
 -----------------------------------------------------------------------------
  energy-cutoff  :      600.00
  volume of cell :     1042.76
      direct lattice vectors                 reciprocal lattice vectors
     8.681116163  0.003991974  0.007028374     0.115221566 -0.002138616 -0.034611849
     0.165586263  8.896612943  0.001521723    -0.000049809  0.112403651 -0.002320690
     4.062024305  0.280624532 13.504989460    -0.000059959 -0.000011552  0.074064982
  length of vectors
     8.681119926  8.898153909 14.105443343     0.120326901  0.112427616  0.074065007

VASP's OUTCAR for polymorph S321, relaxed in r2SCAN+D3(BJ)
  FREE ENERGIE OF THE ION-ELECTRON SYSTEM (eV)
  ---------------------------------------------------
  free  energy   TOTEN  =      -777.44929589 eV
  energy  without entropy=     -777.44929589  energy(sigma->0) =     -777.44929589
 Edisp (eV)   -4.04368
  in kB      -1.65486    -1.71985    -1.67289    -0.00019    -0.00293    -0.06498
  external pressure =       -1.68 kB  Pullay stress =        0.00 kB
 VOLUME and BASIS-vectors are now :
 -----------------------------------------------------------------------------
  energy-cutoff  :      600.00
  volume of cell :     1022.27
      direct lattice vectors                 reciprocal lattice vectors
     8.514015247 -0.000296134 -0.004020290     0.117452743 -0.000080913 -0.001376879
     0.005962183  8.570691362  0.004933551    -0.000012404  0.116696779 -0.034864360
     0.167140071  4.186142106 14.011650732     0.000033704 -0.000041113  0.071381059
  length of vectors
     8.514016201  8.570694856 14.624571029     0.117460841  0.121793522  0.071381079

VASP's OUTCAR for polymorph S321, relaxed in r2SCAN+D4
  FREE ENERGIE OF THE ION-ELECTRON SYSTEM (eV)
  ---------------------------------------------------
  free  energy   TOTEN  =      -775.66497845 eV
  energy  without entropy=     -775.66497845  energy(sigma->0) =     -775.66497845
  Edisp (eV):   -2.22953
  in kB      -1.46047    -1.52818    -1.45870     0.03956     0.02021    -0.05040
  external pressure =       -1.48 kB  Pullay stress =        0.00 kB
 VOLUME and BASIS-vectors are now :
 -----------------------------------------------------------------------------
  energy-cutoff  :      600.00
  volume of cell :     1031.69
      direct lattice vectors                 reciprocal lattice vectors
     8.541649850 -0.001989766 -0.003573151     0.117072811 -0.000057738 -0.001379819
     0.004279584  8.600379509  0.003226059     0.000012550  0.116286969 -0.034755133
     0.167609340  4.197788662 14.045413971     0.000029780 -0.000026724  0.071205248
  length of vectors
     8.541650829  8.600381179 14.660258393     0.117080956  0.121369595  0.071205260

VASP's OUTCAR for polymorph S321, relaxed in r2SCAN+rVV10
  FREE ENERGIE OF THE ION-ELECTRON SYSTEM (eV)
  ---------------------------------------------------
  free  energy   TOTEN  =      -760.58736943 eV
  energy  without entropy=     -760.58736943  energy(sigma->0) =     -760.58736943
  in kB      -2.05803    -1.86748    -1.86299     0.01372    -0.08705     0.07197
  external pressure =       -1.93 kB  Pullay stress =        0.00 kB
 VOLUME and BASIS-vectors are now :
 -----------------------------------------------------------------------------
  energy-cutoff  :      600.00
  volume of cell :     1014.40
      direct lattice vectors                 reciprocal lattice vectors
     8.498288387  0.003937178  0.002700589     0.117670300 -0.000030888  0.001473876
     0.002290509  8.544878544 -0.003793556    -0.000065299  0.117044652  0.034844918
    -0.176085946 -4.159369764 13.971061496    -0.000022763  0.000031787  0.071585699
  length of vectors
     8.498289728  8.544879693 14.578131650     0.117679534  0.122121346  0.071585710

VASP's OUTCAR for polymorph S286, relaxed in r2SCAN+D3(BJ)
  FREE ENERGIE OF THE ION-ELECTRON SYSTEM (eV)
  ---------------------------------------------------
  free  energy   TOTEN  =      -777.44811013 eV
  energy  without entropy=     -777.44811013  energy(sigma->0) =     -777.44811013
 Edisp (eV)   -4.03850
  in kB      -2.12950    -2.10794    -2.28133    -0.02430     0.00925     0.00873
  external pressure =       -2.17 kB  Pullay stress =        0.00 kB
 VOLUME and BASIS-vectors are now :
 -----------------------------------------------------------------------------
  energy-cutoff  :      600.00
  volume of cell :     1024.47
      direct lattice vectors                 reciprocal lattice vectors
     8.700214830  0.002471304 -0.001847192     0.114939776 -0.001959235 -0.002220885
     0.148324519  8.701438598  0.000102390    -0.000039827  0.114924602 -0.033829745
     0.329380858  3.983606547 13.532507485     0.000015690 -0.000001137  0.073896088
  length of vectors
     8.700215377  8.702702675 14.110505721     0.114977924  0.119800323  0.073896089

VASP's OUTCAR for polymorph S286, relaxed in r2SCAN+D4
  FREE ENERGIE OF THE ION-ELECTRON SYSTEM (eV)
  ---------------------------------------------------
  free  energy   TOTEN  =      -775.66590271 eV
  energy  without entropy=     -775.66590271  energy(sigma->0) =     -775.66590271
  Edisp (eV):   -2.22764
  in kB      -2.23384    -2.21101    -2.46218    -0.00143    -0.01842    -0.02358
  external pressure =       -2.30 kB  Pullay stress =        0.00 kB
 VOLUME and BASIS-vectors are now :
 -----------------------------------------------------------------------------
  energy-cutoff  :      600.00
  volume of cell :     1034.44
      direct lattice vectors                 reciprocal lattice vectors
     8.732396423  0.005092096 -0.003835861     0.114516298 -0.001985788 -0.002190445
     0.151485218  8.736257554 -0.000378357    -0.000081576  0.114465442 -0.033756109
     0.328705321  3.998928129 13.559390433     0.000032394  0.000002632  0.073748066
  length of vectors
     8.732398750  8.737570828 14.140599078     0.114554458  0.119339093  0.073748074

VASP's OUTCAR for polymorph S286, relaxed in r2SCAN+rVV10
  FREE ENERGIE OF THE ION-ELECTRON SYSTEM (eV)
  ---------------------------------------------------
  free  energy   TOTEN  =      -760.58932287 eV
  energy  without entropy=     -760.58932287  energy(sigma->0) =     -760.58932287
  in kB      -2.02313    -2.08134    -2.03832    -0.01111    -0.01901    -0.00197
  external pressure =       -2.05 kB  Pullay stress =        0.00 kB
 VOLUME and BASIS-vectors are now :
 -----------------------------------------------------------------------------
  energy-cutoff  :      600.00
  volume of cell :     1015.26
      direct lattice vectors                 reciprocal lattice vectors
     8.667408087 -0.011840819  0.003050848     0.115372664 -0.002092458 -0.002207285
     0.157146716  8.668551942 -0.003689933     0.000169515  0.115342006 -0.033928341
     0.330553935  3.973747089 13.510710411    -0.000026006  0.000031974  0.074006585
  length of vectors
     8.667416712  8.669977017 14.086845908     0.115412746  0.120228696  0.074006597

VASP's OUTCAR for polymorph S243, relaxed in r2SCAN+D3(BJ)
  FREE ENERGIE OF THE ION-ELECTRON SYSTEM (eV)
  ---------------------------------------------------
  free  energy   TOTEN  =      -777.51693062 eV
  energy  without entropy=     -777.51693062  energy(sigma->0) =     -777.51693062
 Edisp (eV)   -4.06038
  in kB      -1.21617    -1.24851    -1.26764     0.00060     0.00277    -0.02758
  external pressure =       -1.24 kB  Pullay stress =        0.00 kB
 VOLUME and BASIS-vectors are now :
 -----------------------------------------------------------------------------
  energy-cutoff  :      600.00
  volume of cell :     1018.23
      direct lattice vectors                 reciprocal lattice vectors
     8.472404715 -0.003597358 -0.000692136     0.118030824  0.001214227  0.000783371
    -0.088036973  8.558833128 -0.001650177     0.000052515  0.116845748  0.035535204
    -0.049267989 -4.270677777 14.042782303     0.000005824  0.000013790  0.071215174
  length of vectors
     8.472405507  8.559286053 14.677903488     0.118039669  0.122129777  0.071215175

VASP's OUTCAR for polymorph S243, relaxed in r2SCAN+D4
  FREE ENERGIE OF THE ION-ELECTRON SYSTEM (eV)
  ---------------------------------------------------
  free  energy   TOTEN  =      -775.72656920 eV
  energy  without entropy=     -775.72656920  energy(sigma->0) =     -775.72656920
  Edisp (eV):   -2.23637
  in kB      -1.28028    -1.25000    -1.33776     0.00094     0.00307     0.00400
  external pressure =       -1.29 kB  Pullay stress =        0.00 kB
 VOLUME and BASIS-vectors are now :
 -----------------------------------------------------------------------------
  energy-cutoff  :      600.00
  volume of cell :     1028.04
      direct lattice vectors                 reciprocal lattice vectors
     8.494475743 -0.007543022 -0.001741371     0.117724854  0.001263797  0.000795785
    -0.092238420  8.593873114 -0.002714256     0.000110606  0.116374352  0.035446566
    -0.049152446 -4.289873887 14.084205760     0.000014577  0.000022583  0.071008448
  length of vectors
     8.494479271  8.594368528 14.723120791     0.117734327  0.121653035  0.071008453

VASP's OUTCAR for polymorph S243, relaxed in r2SCAN+rVV10
  FREE ENERGIE OF THE ION-ELECTRON SYSTEM (eV)
  ---------------------------------------------------
  free  energy   TOTEN  =      -760.66829569 eV
  energy  without entropy=     -760.66829569  energy(sigma->0) =     -760.66829569
  in kB      -1.69089    -1.77278    -1.77397     0.02181     0.00058    -0.00897
  external pressure =       -1.75 kB  Pullay stress =        0.00 kB
 VOLUME and BASIS-vectors are now :
 -----------------------------------------------------------------------------
  energy-cutoff  :      600.00
  volume of cell :     1011.28
      direct lattice vectors                 reciprocal lattice vectors
     8.454714212  0.002732517  0.005700485     0.118276243  0.001206297  0.000853952
    -0.086986482  8.531611728 -0.003773811    -0.000061834  0.117226228  0.035517803
    -0.057906349 -4.248344077 14.021525383    -0.000048102  0.000031060  0.071328129
  length of vectors
     8.454716575  8.532055999 14.651107624     0.118285477  0.122488802  0.071328152

VASP's OUTCAR for Cs2NaVO4, relaxed in r2SCAN+D3(BJ)
  FREE ENERGIE OF THE ION-ELECTRON SYSTEM (eV)
  ---------------------------------------------------
  free  energy   TOTEN  =      -233.96069950 eV
  energy  without entropy=     -233.96069950  energy(sigma->0) =     -233.96069950
 Edisp (eV)   -1.39936
  in kB      -3.20479    -3.23410    -3.10035     0.00000     0.00000     0.02071
  external pressure =       -3.18 kB  Pullay stress =        0.00 kB
 VOLUME and BASIS-vectors are now :
 -----------------------------------------------------------------------------
  energy-cutoff  :      600.00
  volume of cell :      303.46
      direct lattice vectors                 reciprocal lattice vectors
     6.007000243  0.000000000  0.000040931     0.166472385  0.000000000  0.008318674
     0.000000000  6.115232950  0.000000000     0.000000000  0.163526068  0.000000000
    -0.412797074  0.000000000  8.260849673    -0.000000825  0.000000000  0.121052882
  length of vectors
     6.007000243  6.115232950  8.271157037     0.166680099  0.163526068  0.121052882

VASP's OUTCAR for Cs2NaVO4, relaxed in r2SCAN+D4
  FREE ENERGIE OF THE ION-ELECTRON SYSTEM (eV)
  ---------------------------------------------------
  free  energy   TOTEN  =      -233.28785320 eV
  energy  without entropy=     -233.28785320  energy(sigma->0) =     -233.28785320
  Edisp (eV):   -0.71704
  in kB      -2.75164    -2.74723    -2.73540     0.00000     0.00000    -0.04560
  external pressure =       -2.74 kB  Pullay stress =        0.00 kB
 VOLUME and BASIS-vectors are now :
 -----------------------------------------------------------------------------
  energy-cutoff  :      600.00
  volume of cell :      306.17
      direct lattice vectors                 reciprocal lattice vectors
     6.025632300 -0.000000000 -0.002421539     0.165961049 -0.000000000  0.008365734
     0.000000000  6.135526709  0.000000000     0.000000000  0.162985192  0.000000000
    -0.417465594  0.000000000  8.281762897     0.000048526 -0.000000000  0.120749685
  length of vectors
     6.025632787  6.135526709  8.292277987     0.166171765  0.162985192  0.120749694

VASP's OUTCAR for Cs3VO4, relaxed in r2SCAN+D3(BJ)
  FREE ENERGIE OF THE ION-ELECTRON SYSTEM (eV)
  ---------------------------------------------------
  free  energy   TOTEN  =      -559.30325172 eV
  energy  without entropy=     -559.30325172  energy(sigma->0) =     -559.30325172
 Edisp (eV)   -2.63247
  in kB      -3.06697    -2.51594    -3.13831     0.00000     0.00000     0.00000
  external pressure =       -2.91 kB  Pullay stress =        0.00 kB
 VOLUME and BASIS-vectors are now :
 -----------------------------------------------------------------------------
  energy-cutoff  :      600.00
  volume of cell :      727.46
      direct lattice vectors                 reciprocal lattice vectors
     8.400791108  0.000000000  0.000000000     0.119036408  0.000000000  0.000000000
     0.000000000  9.220280934  0.000000000     0.000000000  0.108456565  0.000000000
     0.000000000  0.000000000  9.391696805     0.000000000  0.000000000  0.106477032
  length of vectors
     8.400791108  9.220280934  9.391696805     0.119036408  0.108456565  0.106477032

VASP's OUTCAR for Cs3VO4, relaxed in r2SCAN+D4
  FREE ENERGIE OF THE ION-ELECTRON SYSTEM (eV)
  ---------------------------------------------------
  free  energy   TOTEN  =      -558.17277792 eV
  energy  without entropy=     -558.17277792  energy(sigma->0) =     -558.17277792
  Edisp (eV):   -1.48272
  in kB      -3.04278    -2.58211    -3.01735     0.00000     0.00000     0.00000
  external pressure =       -2.88 kB  Pullay stress =        0.00 kB
 VOLUME and BASIS-vectors are now :
 -----------------------------------------------------------------------------
  energy-cutoff  :      600.00
  volume of cell :      733.61
      direct lattice vectors                 reciprocal lattice vectors
     8.421289576  0.000000000  0.000000000     0.118746659  0.000000000  0.000000000
     0.000000000  9.224383390  0.000000000     0.000000000  0.108408330  0.000000000
     0.000000000  0.000000000  9.443824275     0.000000000  0.000000000  0.105889306
  length of vectors
     8.421289576  9.224383390  9.443824275     0.118746659  0.108408330  0.105889306

VASP's OUTCAR for Cs2NaAsO4, relaxed in r2SCAN+D3(BJ)
  FREE ENERGIE OF THE ION-ELECTRON SYSTEM (eV)
  ---------------------------------------------------
  free  energy   TOTEN  =      -223.03530530 eV
  energy  without entropy=     -223.03530530  energy(sigma->0) =     -223.03530530
 Edisp (eV)   -1.39656
  in kB      -1.20018    -1.22495    -1.18282     0.00000     0.00000    -0.02595
  external pressure =       -1.20 kB  Pullay stress =        0.00 kB
 VOLUME and BASIS-vectors are now :
 -----------------------------------------------------------------------------
  energy-cutoff  :      600.00
  volume of cell :      302.56
      direct lattice vectors                 reciprocal lattice vectors
     6.009126604  0.000000000 -0.002786641     0.166416436  0.000000000  0.006255170
     0.000000000  6.113146238  0.000000000     0.000000000  0.163581887  0.000000000
    -0.309592601  0.000000000  8.236593825     0.000056303  0.000000000  0.121411527
  length of vectors
     6.009127250  6.113146238  8.242410171     0.166533952  0.163581887  0.121411540

VASP's OUTCAR for Cs2NaAsO4, relaxed in r2SCAN+D4
  FREE ENERGIE OF THE ION-ELECTRON SYSTEM (eV)
  ---------------------------------------------------
  free  energy   TOTEN  =      -222.44102820 eV
  energy  without entropy=     -222.44102820  energy(sigma->0) =     -222.44102820
  Edisp (eV):   -0.79292
  in kB      -1.55745    -1.60536    -1.44241     0.00000     0.00000     0.01303
  external pressure =       -1.54 kB  Pullay stress =        0.00 kB
 VOLUME and BASIS-vectors are now :
 -----------------------------------------------------------------------------
  energy-cutoff  :      600.00
  volume of cell :      305.36
      direct lattice vectors                 reciprocal lattice vectors
     6.028870896 -0.000000000 -0.003874188     0.165872565 -0.000000000  0.006267397
     0.000000000  6.132284176  0.000000000     0.000000000  0.163071373  0.000000000
    -0.312087882  0.000000000  8.259699527     0.000077802 -0.000000000  0.121072719
  length of vectors
     6.028872141  6.132284176  8.265593452     0.165990928  0.163071373  0.121072744

VASP's OUTCAR for Cs3NbO4, relaxed in r2SCAN+D3(BJ)
  FREE ENERGIE OF THE ION-ELECTRON SYSTEM (eV)
  ---------------------------------------------------
  free  energy   TOTEN  =      -600.09626773 eV
  energy  without entropy=     -600.09626773  energy(sigma->0) =     -600.09626773
 Edisp (eV)   -2.63864
  in kB      -1.15473    -1.18429    -1.41363     0.00000     0.00000     0.00000
  external pressure =       -1.25 kB  Pullay stress =        0.00 kB
 VOLUME and BASIS-vectors are now :
 -----------------------------------------------------------------------------
  energy-cutoff  :      600.00
  volume of cell :      781.82
      direct lattice vectors                 reciprocal lattice vectors
     8.710514648  0.000000000  0.000000000     0.114803779  0.000000000  0.000000000
     0.000000000  9.327593873  0.000000000     0.000000000  0.107208784  0.000000000
     0.000000000  0.000000000  9.622651431     0.000000000  0.000000000  0.103921461
  length of vectors
     8.710514648  9.327593873  9.622651431     0.114803779  0.107208784  0.103921461

VASP's OUTCAR for Cs3NbO4, relaxed in r2SCAN+D4
  FREE ENERGIE OF THE ION-ELECTRON SYSTEM (eV)
  ---------------------------------------------------
  free  energy   TOTEN  =      -598.92853522 eV
  energy  without entropy=     -598.92853522  energy(sigma->0) =     -598.92853522
  Edisp (eV):   -1.45193
  in kB      -0.94358    -1.10795    -1.20982     0.00000     0.00000     0.00000
  external pressure =       -1.09 kB  Pullay stress =        0.00 kB
 VOLUME and BASIS-vectors are now :
 -----------------------------------------------------------------------------
  energy-cutoff  :      600.00
  volume of cell :      788.86
      direct lattice vectors                 reciprocal lattice vectors
     8.735500450  0.000000000  0.000000000     0.114475411  0.000000000  0.000000000
     0.000000000  9.330696209  0.000000000     0.000000000  0.107173139  0.000000000
     0.000000000  0.000000000  9.678324456     0.000000000  0.000000000  0.103323670
  length of vectors
     8.735500450  9.330696209  9.678324456     0.114475411  0.107173139  0.103323670

VASP's OUTCAR for Cs2NaPO4, relaxed in r2SCAN+D3(BJ)
  FREE ENERGIE OF THE ION-ELECTRON SYSTEM (eV)
  ---------------------------------------------------
  free  energy   TOTEN  =      -219.67053561 eV
  energy  without entropy=     -219.67053561  energy(sigma->0) =     -219.67053561
 Edisp (eV)   -1.42882
  in kB      -1.04149    -1.19152    -1.06399     0.00000     0.00000     0.09842
  external pressure =       -1.10 kB  Pullay stress =        0.00 kB
 VOLUME and BASIS-vectors are now :
 -----------------------------------------------------------------------------
  energy-cutoff  :      600.00
  volume of cell :      283.10
      direct lattice vectors                 reciprocal lattice vectors
     5.869797990  0.000000000 -0.005924849     0.170369791  0.000000000  0.006119175
    -0.000000000  5.973926269 -0.000000000     0.000000000  0.167394098  0.000000000
    -0.289979673 -0.000000000  8.073600165     0.000125027  0.000000000  0.123864972
  length of vectors
     5.869800980  5.973926269  8.078806089     0.170479647  0.167394098  0.123865035

VASP's OUTCAR for Cs2NaPO4, relaxed in r2SCAN+D4
  FREE ENERGIE OF THE ION-ELECTRON SYSTEM (eV)
  ---------------------------------------------------
  free  energy   TOTEN  =      -219.05728564 eV
  energy  without entropy=     -219.05728564  energy(sigma->0) =     -219.05728564
  Edisp (eV):   -0.80515
  in kB      -1.17099    -1.27109    -1.04560     0.00000     0.00000     0.09565
  external pressure =       -1.16 kB  Pullay stress =        0.00 kB
 VOLUME and BASIS-vectors are now :
 -----------------------------------------------------------------------------
  energy-cutoff  :      600.00
  volume of cell :      285.48
      direct lattice vectors                 reciprocal lattice vectors
     5.886561135  0.000000000 -0.007035585     0.169885801  0.000000000  0.006133411
     0.000000000  5.990073849  0.000000000     0.000000000  0.166942850  0.000000000
    -0.292311021  0.000000000  8.096554376     0.000147624  0.000000000  0.123514659
  length of vectors
     5.886565340  5.990073849  8.101829330     0.169996482  0.166942850  0.123514747

VASP's OUTCAR for Cs3AsO4, relaxed in r2SCAN+D3(BJ)
  FREE ENERGIE OF THE ION-ELECTRON SYSTEM (eV)
  ---------------------------------------------------
  free  energy   TOTEN  =      -537.48833286 eV
  energy  without entropy=     -537.48833286  energy(sigma->0) =     -537.48833286
 Edisp (eV)   -2.57433
  in kB      -0.94520    -0.97052    -0.87531     0.00000     0.00000     0.00000
  external pressure =       -0.93 kB  Pullay stress =        0.00 kB
 VOLUME and BASIS-vectors are now :
 -----------------------------------------------------------------------------
  energy-cutoff  :      600.00
  volume of cell :      740.92
      direct lattice vectors                 reciprocal lattice vectors
     0.000000000  0.000000000 -6.587239145     0.000000000  0.000000000 -0.151808668
     0.000000000 -9.011110734  0.000000000     0.000000000 -0.110974111  0.000000000
   -12.482126931  0.000000000  0.000000000    -0.080114551  0.000000000  0.000000000
  length of vectors
     6.587239145  9.011110734 12.482126931     0.151808668  0.110974111  0.080114551

VASP's OUTCAR for Cs3AsO4, relaxed in r2SCAN+D4
  FREE ENERGIE OF THE ION-ELECTRON SYSTEM (eV)
  ---------------------------------------------------
  free  energy   TOTEN  =      -536.51216583 eV
  energy  without entropy=     -536.51216583  energy(sigma->0) =     -536.51216583
  Edisp (eV):   -1.58505
  in kB      -0.67637    -0.77762    -0.69027     0.00000     0.00000     0.00000
  external pressure =       -0.71 kB  Pullay stress =        0.00 kB
 VOLUME and BASIS-vectors are now :
 -----------------------------------------------------------------------------
  energy-cutoff  :      600.00
  volume of cell :      745.57
      direct lattice vectors                 reciprocal lattice vectors
     0.000000000  0.000000000 -6.604238344     0.000000000  0.000000000 -0.151417915
     0.000000000 -9.030097521  0.000000000     0.000000000 -0.110740775  0.000000000
   -12.501744503  0.000000000  0.000000000    -0.079988837  0.000000000  0.000000000
  length of vectors
     6.604238344  9.030097521 12.501744503     0.151417915  0.110740775  0.079988837

VASP's OUTCAR for Cs3AsO4, relaxed in r2SCAN+rVV10
  FREE ENERGIE OF THE ION-ELECTRON SYSTEM (eV)
  ---------------------------------------------------
  free  energy   TOTEN  =      -525.6691571525 eV
  energy  without entropy=     -525.6691571525  energy(sigma->0) =     -525.66915715
  in kB        0.0334765     -0.1386281     -0.0604853      0.0000000      0.0000000      0.0000000
  external PRESSURE =      -0.0552123 kB  Pullay stress =       0.0000000 kB
 VOLUME and BASIS-vectors are now :
 -----------------------------------------------------------------------------
  energy-cutoff  :      600.00
  volume of cell :      733.00
      direct lattice vectors                 reciprocal lattice vectors
     0.000000000  0.000000000 -6.568560619     0.000000000  0.000000000 -0.152240355
     0.000000000 -8.976552754  0.000000000     0.000000000 -0.111401339  0.000000000
   -12.431463478  0.000000000  0.000000000    -0.080441052  0.000000000  0.000000000
  length of vectors
     6.568560619  8.976552754 12.431463478     0.152240355  0.111401339  0.080441052
